# Carrier masses: Li2Cr2AsBr5, polymorph F2

The nominal charges in Li2Cr2AsBr5 are Li +1, Cr +3, As -3 and Br -1.

Band edges (VASP, r²SCAN+U without spin–orbit coupling; interpolated by BoltzTraP2)
| State | Share that it stands for at 300 K | k-points | Valence top (eV) | Conduction bottom (eV) | Gap (eV) | Fit's miss at held-out points (meV) |
| --- | --- | --- | --- | --- | --- | --- |
| F2-1 | 1.00 | 476 | 2.585 | 3.357 | 0.772 | 10.5 |

Spins
U − J is 2.1 eV on Cr d, as fixed by matching HSE06's moment in this compound. The moments were started opposed, as in the lowest of the calculated orders, and the cell ended with 0.0 μB. That state is kept at every temperature.

Effective masses at 300 K and a net doping of 10¹⁷ per cm³, in mₑ (BoltzTraP2; the conductivity mass is the harmonic mean of three perpendicular axes; k and [u v w], a lattice direction within 8°, refer to the cell that was run, which may be oblique and unlike the conventional one, and directions in round brackets are Cartesian in its frame; ± is the largest change with a tenth of the k-points left out)
| State | Carriers | Edge at k | Valleys there, with spin | Band's width (eV) | Conductivity mass | Lightest | Heaviest | Density-of-states mass |
| --- | --- | --- | --- | --- | --- | --- | --- | --- |
| F2-1 | holes | (0, 0, 0.5) | 1 | 0.38 | 2.96 ± 0.01 | 1.0 along [−1 0 0] | over 30 along [−1 0 −2] | 2.7 |
| F2-1 | electrons | (0.333, −0.167, −0.167) | 2 | 0.57 | 1.60 ± 0.01 | 0.54 along [−1 0 0] | over 30 along (−0.03, 0.00, 1.00) | 3.8 |

The undoped crystal, with the gap for atoms at rest as these bands have it
| State | T (K) | Gap (eV) | N_c (per cm³) | N_v (per cm³) | Carriers of each kind (per cm³) |
| --- | --- | --- | --- | --- | --- |
| F2-1 | 300 | 0.77 | 1.8×10²⁰ | 1.1×10²⁰ | 4.7×10¹³ |
| F2-1 | 600 | 0.77 | 3.3×10²⁰ | 2.4×10²⁰ | 1.6×10¹⁷ |
| F2-1 | 900 | 0.77 | 4.9×10²⁰ | 4.2×10²⁰ | 3.1×10¹⁸ |

No mobility from the Boltzmann equation
For holes and electrons: Moments that heat has disordered would scatter the carriers and change their bands, which this calculation leaves out.

The open shells' filling is the one in which this run settled, from one start. If another filling lies lower, the gap could differ, and the masses by far more than their error bars.

Wall time and hardware
VASP, r²SCAN+U, the density and the bands at 476 k-points, with their fit; 20 atoms; 6610 s on 60 CPUs (AMD EPYC)
BoltzTraP2, four fits of the bands with their transport sums; 20 atoms; 113 s on 4 CPUs (AMD EPYC)
BoltzTraP2, one fit with the sums for the Hall factor; 20 atoms; 33 s on 16 CPUs (Intel Xeon @ 2.80GHz)
